# A molecule's splitting by DFT for S1: BaTi4Ge8

Its self-consistent runs, the preliminary ones and those for corrections included. Energies and band edges depend on the cutoff and k-points, and different programs and functionals share no zero. A gap that is reported also takes in k-points off these meshes
| Program | Functional | Cutoff (eV) | Cell | Å³/atom | k-points | Energy (eV) | Band edges on its mesh (eV) | Pressure (GPa) | Largest force (eV/Å) |
| --- | --- | --- | --- | --- | --- | --- | --- | --- | --- |
| Our DFT code | r2scan | 500 | Ba2Ti8Ge16 | 18.459 | 12 | −100822.42898 |  | 1.024 | 0.1283 |
| Our DFT code | r2scan | 500 | Ba2Ti8Ge16 | 18.675 | 27 | −100822.43481 |  | 0.004 | 0.0054 |
| Our DFT code | r2scan | 500 | Ba2Ti8Ge16 | 18.675 | 64 | −100822.44034 |  | 0.007 | 0.0270 |
| Our DFT code | r2scan | 500 | Ba2Ge16Ti8 | 33.489 | 18 | −100820.53499 |  | −0.008 | 0.1002 |
| Our DFT code | r2scan | 500 | Ba2Ge16Ti8 | 33.489 | 18 | −100820.53420 |  | −0.037 | 0.0877 |
| Our DFT code | r2scan | 500 | Ba2Ge16Ti8 | 33.489 | 18 | −100820.53450 |  | −0.031 | 0.1001 |
| Our DFT code | r2scan (spin) | 500 | O2 | 975.000 | 1 | −1131.96611 | −7.3214 −3.9109 | −0.000 | 0.0026 |
| Our DFT code | r2scan (spin) | 500 | O2 | 975.000 | 1 | −1131.96611 | −7.3214 −3.9109 | −0.000 | 0.0023 |
| Our DFT code | r2scan (spin) | 500 | Ba4Ge32Ti16O2 | 32.248 | 10 | −202776.18640 |  | −0.135 | 0.5627 |
| Our DFT code | r2scan | 500 | Ba4Ge32Ti16 | 33.489 | 7 | −201641.09129 |  | −0.035 | 0.1094 |
| Our DFT code | r2scan (spin) | 500 | Ba4Ge32Ti16O2 | 32.248 | 10 | −202775.98464 |  | −0.258 | 0.6109 |
| Our DFT code | r2scan | 500 | Ba4Ge32Ti16 | 33.489 | 7 | −201641.08880 |  | −0.040 | 0.0970 |
| Our DFT code | r2scan (spin) | 500 | Ba4Ge32Ti16O2 | 32.248 | 10 | −202776.19730 |  | −0.076 | 0.2660 |
| Our DFT code | r2scan (spin) | 500 | Ba4Ge32Ti16O2 | 32.248 | 10 | −202776.19798 |  | −0.079 | 0.2699 |
| Our DFT code | r2scan (spin) | 500 | Ba4Ge32Ti16O2 | 32.248 | 10 | −202776.28856 |  | −0.123 | 1.3956 |
| Our DFT code | r2scan (spin) | 500 | Ba4Ge32Ti16O2 | 32.248 | 10 | −202773.37261 |  | 0.016 | 1.6038 |
| Our DFT code | r2scan (spin) | 500 | Ba4Ge32Ti16O2 | 32.248 | 10 | −202773.53179 |  | −0.350 | 1.6179 |
| Our DFT code | r2scan (spin) | 500 | Ba4Ge32Ti16O2 | 32.248 | 10 | −202773.91470 |  | −0.567 | 1.7043 |
| Our DFT code | r2scan (spin) | 500 | Ba4Ge32Ti16O2 | 32.248 | 10 | −202774.24660 |  | −0.465 | 1.5912 |
| Our DFT code | r2scan (spin) | 500 | Ba4Ge32Ti16O2 | 32.248 | 10 | −202774.72385 |  | −0.566 | 1.5925 |
| Our DFT code | r2scan (spin) | 500 | Ba4Ge32Ti16O2 | 32.248 | 10 | −202775.94954 |  | −0.394 | 0.4608 |
| Our DFT code | r2scan (spin) | 500 | Ba4Ge32Ti16O2 | 32.248 | 10 | −202774.99690 |  | −0.391 | 0.7811 |
| Our DFT code | r2scan (spin) | 500 | Ba4Ge32Ti16O2 | 32.248 | 10 | −202775.78871 |  | −0.350 | 0.9821 |
| Our DFT code | r2scan (spin) | 500 | Ba4Ge32Ti16O2 | 32.248 | 10 | −202775.94452 |  | −0.298 | 0.3972 |
| Our DFT code | r2scan (spin) | 500 | Ba4Ge32Ti16O2 | 32.248 | 10 | −202775.88036 |  | −0.260 | 0.3982 |
| Our DFT code | r2scan (spin) | 500 | Ba4Ge32Ti16O2 | 32.248 | 10 | −202775.66558 |  | −0.193 | 0.4081 |
| Our DFT code | r2scan (spin) | 500 | Ba4Ge32Ti16O2 | 32.248 | 10 | −202775.42497 |  | −0.085 | 0.6014 |
| Our DFT code | r2scan (spin) | 500 | Ba4Ge32Ti16O2 | 32.248 | 10 | −202774.48651 |  | 0.103 | 2.1295 |
| Our DFT code | r2scan (spin) | 500 | Ba4Ge32Ti16O2 | 32.248 | 10 | −202776.91187 |  | 0.379 | 4.7781 |
| Our DFT code | r2scan (spin) | 500 | Ba4Ge32Ti16O2 | 32.248 | 10 | −202775.11788 |  | 0.201 | 3.0669 |
| Our DFT code | r2scan (spin) | 500 | Ba4Ge32Ti16O2 | 32.248 | 10 | −202774.89094 |  | 0.218 | 3.3621 |
| Our DFT code | r2scan (spin) | 500 | Ba4Ge32Ti16O2 | 32.248 | 10 | −202775.40728 |  | 0.164 | 1.9954 |
| Our DFT code | r2scan (spin) | 500 | Ba4Ge32Ti16O2 | 32.248 | 10 | −202775.85201 |  | 0.141 | 2.9501 |
| Our DFT code | r2scan (spin) | 500 | Ba4Ge32Ti16O2 | 32.248 | 10 | −202776.21800 |  | 0.144 | 2.5869 |
| Our DFT code | r2scan (spin) | 500 | Ba4Ge32Ti16O2 | 32.248 | 10 | −202776.49632 |  | 0.148 | 2.1855 |
| Our DFT code | r2scan (spin) | 500 | Ba4Ge32Ti16O2 | 32.248 | 10 | −202776.92725 |  | 0.079 | 1.4065 |
| Our DFT code | r2scan (spin) | 500 | Ba4Ge32Ti16O2 | 32.248 | 10 | −202777.29310 |  | 0.146 | 0.6912 |
| Our DFT code | r2scan (spin) | 500 | Ba4Ge32Ti16O2 | 32.248 | 10 | −202777.29045 |  | 0.159 | 1.3518 |
| Our DFT code | r2scan (spin) | 500 | Ba4Ge32Ti16O2 | 32.248 | 10 | −202777.33750 |  | 0.033 | 0.5971 |
| Our DFT code | r2scan (spin) | 500 | Ba4Ge32Ti16O2 | 32.248 | 10 | −202777.38444 |  | 0.011 | 0.7444 |
| Our DFT code | r2scan (spin) | 500 | Ba4Ge32Ti16O2 | 32.248 | 10 | −202777.38108 |  | 0.030 | 0.5430 |
| Our DFT code | r2scan (spin) | 500 | Ba4Ge32Ti16O2 | 32.248 | 10 | −202777.39555 |  | 0.033 | 0.6244 |
| Our DFT code | r2scan (spin) | 500 | Ba4Ge32Ti16O2 | 32.248 | 10 | −202777.42165 |  | 0.046 | 0.6459 |
| Our DFT code | r2scan (spin) | 500 | Ba4Ge32Ti16O2 | 32.248 | 10 | −202777.43029 |  | 0.029 | 0.7242 |
| Our DFT code | r2scan (spin) | 500 | Ba4Ge32Ti16O2 | 32.248 | 10 | −202777.44158 |  | 0.027 | 0.7692 |
| Our DFT code | r2scan (spin) | 500 | Ba4Ge32Ti16O2 | 32.248 | 10 | −202777.44840 |  | 0.023 | 0.7425 |
| Our DFT code | r2scan (spin) | 500 | Ba4Ge32Ti16O2 | 32.248 | 10 | −202777.46223 |  | −0.008 | 0.7184 |
| Our DFT code | r2scan (spin) | 500 | Ba4Ge32Ti16O2 | 32.248 | 10 | −202777.49213 |  | −0.026 | 0.6882 |
| Our DFT code | r2scan (spin) | 500 | Ba4Ge32Ti16O2 | 32.248 | 10 | −202777.51452 |  | −0.065 | 0.6988 |
| Our DFT code | r2scan (spin) | 500 | Ba4Ge32Ti16O2 | 32.248 | 10 | −202777.51068 |  | −0.051 | 0.7079 |
| Our DFT code | r2scan (spin) | 500 | Ba4Ge32Ti16O2 | 32.248 | 10 | −202773.38189 |  | 0.016 | 1.6564 |
| Our DFT code | r2scan (spin) | 500 | Ba4Ge32Ti16O2 | 32.248 | 10 | −202773.56002 |  | −0.298 | 1.4304 |
| Our DFT code | r2scan (spin) | 500 | Ba4Ge32Ti16O2 | 32.248 | 10 | −202773.63912 |  | −0.407 | 1.7377 |
| Our DFT code | r2scan (spin) | 500 | Ba4Ge32Ti16O2 | 32.248 | 10 | −202773.73563 |  | −0.457 | 1.8609 |
| Our DFT code | r2scan (spin) | 500 | Ba4Ge32Ti16O2 | 32.248 | 10 | −202774.09061 |  | −0.606 | 1.8698 |
| Our DFT code | r2scan (spin) | 500 | Ba4Ge32Ti16O2 | 32.248 | 10 | −202774.33873 |  | −0.535 | 1.4185 |
| Our DFT code | r2scan (spin) | 500 | Ba4Ge32Ti16O2 | 32.248 | 10 | −202774.67721 |  | −0.514 | 1.4696 |
| Our DFT code | r2scan (spin) | 500 | Ba4Ge32Ti16O2 | 32.248 | 10 | −202774.97700 |  | −0.358 | 0.7781 |
| Our DFT code | r2scan (spin) | 500 | Ba4Ge32Ti16O2 | 32.248 | 10 | −202775.68299 |  | −0.440 | 1.2215 |
| Our DFT code | r2scan (spin) | 500 | Ba4Ge32Ti16O2 | 32.248 | 10 | −202775.88942 |  | −0.397 | 0.7610 |
| Our DFT code | r2scan (spin) | 500 | Ba4Ge32Ti16O2 | 32.248 | 10 | −202776.13601 |  | −0.480 | 1.1706 |
| Our DFT code | r2scan (spin) | 500 | Ba4Ge32Ti16O2 | 32.248 | 10 | −202776.51996 |  | −0.348 | 0.6749 |
| Our DFT code | r2scan (spin) | 500 | Ba4Ge32Ti16O2 | 32.248 | 10 | −202776.53983 |  | −0.324 | 0.5792 |
| Our DFT code | r2scan (spin) | 500 | Ba4Ge32Ti16O2 | 32.248 | 10 | −202776.60008 |  | −0.202 | 0.4464 |
| Our DFT code | r2scan (spin) | 500 | Ba4Ge32Ti16O2 | 32.248 | 7 | −202776.60028 |  | −0.201 | 0.4422 |
| Our DFT code | r2scan (spin) | 500 | Ba4Ge32Ti16O2 | 32.248 | 7 | −202776.07276 |  | −0.200 | 0.2660 |
| Our DFT code | r2scan (spin) | 500 | Ba4Ge32Ti16O2 | 32.248 | 7 | −202776.63370 |  | −0.155 | 0.1124 |
| Our DFT code | r2scan (spin) | 500 | Ba4Ge32Ti16O2 | 32.248 | 7 | −202778.61687 |  | −0.181 | 0.2774 |
| Our DFT code | r2scan (spin) | 500 | Ba4Ge32Ti16O2 | 32.248 | 20 | −202776.16181 |  | −0.077 | 0.2374 |
| Our DFT code | r2scan | 500 | Ba4Ge32Ti16 | 33.489 | 13 | −201641.10579 |  | −0.038 | 0.0938 |
| Our DFT code | r2scan | 500 | Ba4Ge32Ti16 | 33.489 | 10 | −201641.09196 |  | −0.062 | 0.1094 |
| Our DFT code | r2scan (spin) | 500 | Ba4Ge32Ti16O2 | 32.248 | 13 | −202776.60056 |  | −0.154 | 0.0921 |
| Our DFT code | r2scan | 500 | Ba4Ge32Ti16 | 33.489 | 7 | −201641.09138 |  | −0.028 | 0.1093 |
| Our DFT code | r2scan (spin) | 500 | Ba4Ge32Ti16O2 | 32.248 | 13 | −202778.58204 |  | −0.178 | 0.2422 |
